# Excerpts of the DFT runs: Sr2CdSi6Pb3O18

Calculated with VASP (r²SCAN+rVV10).

The nominal charges in Sr2CdSi6Pb3O18 are Sr +2, Cd +2, Si +4, Pb +2 and O -2.

VASP, the last line of OSZICAR for every state that had DFT:
polymorph F1, state F1-1, 60 atoms: 1 F= -.92516704E+03 E0= -.92516704E+03  d E =-.437948E-28
    E0 / atoms = -925.16704 / 60 = -15.41945 eV
polymorph F1, state F1-7, 60 atoms: 1 F= -.92510587E+03 E0= -.92510587E+03  d E =-.291598E-54
    E0 / atoms = -925.10587 / 60 = -15.41843 eV
polymorph F1, state F1-13, 60 atoms: 1 F= -.92509425E+03 E0= -.92509425E+03  d E =-.174897E-26
    E0 / atoms = -925.09425 / 60 = -15.41824 eV
polymorph F3, state F3-1, 60 atoms: 1 F= -.92508314E+03 E0= -.92508314E+03  d E =-.197737E-91
    E0 / atoms = -925.08314 / 60 = -15.41805 eV
polymorph F2, state F2-1, 30 atoms: 1 F= -.46247884E+03 E0= -.46247884E+03  d E =-.189892E-29
    E0 / atoms = -462.47884 / 30 = -15.41596 eV
polymorph F3, state F3-4, 60 atoms: 1 F= -.92494707E+03 E0= -.92494707E+03  d E =-.467239E-17
    E0 / atoms = -924.94707 / 60 = -15.41578 eV
polymorph S37, state S37, 60 atoms: 1 F= -.92493679E+03 E0= -.92493679E+03  d E =-.966893-126
    E0 / atoms = -924.93679 / 60 = -15.41561 eV
polymorph F2, state F2-3, 60 atoms: 1 F= -.92482912E+03 E0= -.92482912E+03  d E =-.640091E-28
    E0 / atoms = -924.82912 / 60 = -15.41382 eV
polymorph F3, state F3-15, 60 atoms: 1 F= -.92481264E+03 E0= -.92481264E+03  d E =-.161616E-31
    E0 / atoms = -924.81264 / 60 = -15.41354 eV
polymorph F1, state F1-44, 60 atoms: 1 F= -.92478107E+03 E0= -.92478107E+03  d E =-.390744E-28
    E0 / atoms = -924.78107 / 60 = -15.41302 eV
polymorph F2, state F2-21, 60 atoms: 1 F= -.92466089E+03 E0= -.92466089E+03  d E =-.176471E-73
    E0 / atoms = -924.66089 / 60 = -15.41101 eV
polymorph F2, state F2-81, 60 atoms: 1 F= -.92443194E+03 E0= -.92443194E+03  d E =-.375160E-29
    E0 / atoms = -924.43194 / 60 = -15.40720 eV
polymorph F1, state F1-SQS, 60 atoms: 1 F= -.92399067E+03 E0= -.92399067E+03  d E =-.446151E-46
    E0 / atoms = -923.99067 / 60 = -15.39984 eV
polymorph S614, state S614, 60 atoms: 1 F= -.92382080E+03 E0= -.92382080E+03  d E =-.186854E-22
    E0 / atoms = -923.82080 / 60 = -15.39701 eV
polymorph F3, state F3-56, 60 atoms: 1 F= -.92367296E+03 E0= -.92367296E+03  d E =-.867573E-55
    E0 / atoms = -923.67296 / 60 = -15.39455 eV
polymorph S1482, state S1482, 30 atoms: 1 F= -.46138445E+03 E0= -.46138445E+03  d E =-.270412E-29
    E0 / atoms = -461.38445 / 30 = -15.37948 eV

VASP's OSZICAR for state F1-1:
       N       E                     dE             d eps       ncg     rms          rms(c)
DAV:   1    -0.925219866414E+03   -0.92522E+03   -0.11448E+01 10912   0.166E+01    0.199E+01
DAV:   2    -0.925189843149E+03    0.30023E-01   -0.70682E-01 13528   0.355E+00    0.128E+01
DAV:   3    -0.925189931986E+03   -0.88838E-04   -0.38301E-01 13184   0.213E+00    0.283E+00
DAV:   4    -0.925166730428E+03    0.23202E-01   -0.12533E-01 14216   0.154E+00    0.140E+00
DAV:   5    -0.925167051913E+03   -0.32148E-03   -0.72820E-03 12536   0.329E-01    0.169E-01
DAV:   6    -0.925167029259E+03    0.22654E-04   -0.72732E-04 14640   0.116E-01    0.137E-01
DAV:   7    -0.925167055472E+03   -0.26213E-04   -0.17604E-04 12672   0.543E-02    0.781E-02
DAV:   8    -0.925167041986E+03    0.13486E-04   -0.30481E-05  6208   0.475E-02
   1 F= -.92516704E+03 E0= -.92516704E+03  d E =-.437948E-28

VASP's OUTCAR for state F1-1, positions and forces, with the atoms in the order O O O O O O O O O O O O O O O O O O O O O O O O O O O O O O O O O O O O Si Si Si Si Si Si Si Si Si Si Si Si Sr Sr Sr Sr Cd Cd Pb Pb Pb Pb Pb Pb:
 POSITION                                       TOTAL-FORCE (eV/Angst)
 -----------------------------------------------------------------------------------
      0.44659      4.42073      4.35722         0.005393      0.004815      0.007716
      6.23967      1.65126      5.98832        -0.005393     -0.004815     -0.007716
      1.90755      2.84400      9.03683        -0.000995      0.003354      0.008115
      6.35049     -2.14871      9.28753        -0.002466     -0.001302      0.004903
     -1.08013      2.89322      9.12707         0.003011     -0.015183      0.013223
      4.77871      3.22800      1.30871         0.000995     -0.003354     -0.008115
     -1.23667      4.87336      6.41052         0.004618      0.001422     -0.002421
      3.54983      1.59882      6.10612         0.006705      0.003152     -0.004787
     -0.91375      6.66629      4.47467         0.003621      0.000395      0.000136
      7.60001     -0.59429      5.87087        -0.003621     -0.000395     -0.000136
      5.89846      5.10770      9.65300        -0.011155     -0.000949     -0.020608
      0.35985      5.95189      8.93468        -0.006285     -0.001072      0.005362
      4.73983      1.23345      3.82026         0.002183     -0.002676      0.000319
      3.69711     -0.50269      9.27852         0.002643     -0.002713      0.000600
      6.26993      6.58479      1.12057        -0.005129      0.011030     -0.001381
      0.33577      8.22070      1.05801         0.002466      0.001302     -0.004903
      6.32641      0.12010      1.41085         0.006285      0.001072     -0.005362
      5.00296     -0.65062      5.73305         0.000173      0.006470     -0.000630
      4.62962      2.84365      9.33105         0.001284      0.005726      0.003887
      2.05664      3.22834      1.01448        -0.001284     -0.005726     -0.003887
      6.19928      4.33779      4.04843        -0.000119     -0.003266      0.005564
      2.01304     -0.52600      4.09072         0.001824     -0.008789      0.001578
      3.13643      4.47317      4.23942        -0.006705     -0.003152      0.004787
      0.48698      1.73420      6.29711         0.000119      0.003266     -0.005564
      2.98915      6.57468      1.06702        -0.002643      0.002713     -0.000600
      7.76639      3.17877      1.21847        -0.003011      0.015183     -0.013223
      3.30349      5.08514      9.63040         0.000595     -0.000105      0.006995
      3.38277      0.98685      0.71514        -0.000595      0.000105     -0.006995
      1.68330      6.72261      4.61249        -0.000173     -0.006470      0.000630
      4.66279      7.68137      3.76196         0.000528     -0.001712      0.003418
      0.41633     -0.51280      9.22497         0.005129     -0.011030      0.001381
      7.92294      1.19864      3.93501        -0.004618     -0.001422      0.002421
      1.94643      4.83854      6.52528        -0.002183      0.002676     -0.000319
      4.67322      6.59799      6.25482        -0.001824      0.008789     -0.001578
      2.02348     -1.60938      6.58358        -0.000528      0.001712     -0.003418
      0.78780      0.96429      0.69254         0.011155      0.000949      0.020608
      3.16703      3.44413      9.84817         0.000740     -0.000137     -0.003258
      6.06818      3.47472      9.89675        -0.003621      0.003901     -0.000401
      4.58596      6.01252     10.15637         0.001865     -0.008093     -0.003807
      2.10030      0.05947      0.18917        -0.001865      0.008093      0.003807
      7.70887      1.04212      5.53003         0.002377      0.000838      0.005689
      4.84891      0.96339      5.41344         0.001729     -0.005219     -0.000620
     -1.02260      5.02987      4.81551        -0.002377     -0.000838     -0.005689
      1.83735      5.10860      4.93210        -0.001729      0.005219      0.000620
      0.34717      7.65258      4.98997        -0.000464     -0.004001     -0.003810
      6.33909     -1.58058      5.35557         0.000464      0.004001      0.003810
      3.51923      2.62786      0.49737        -0.000740      0.000137      0.003258
      0.61808      2.59728      0.44879         0.003621     -0.003901      0.000401
      0.00650     -2.56142      7.77619        -0.008499      0.009037      0.003395
      6.67976      8.63341      2.56935         0.008499     -0.009037     -0.003395
      4.58635      5.42789      2.51128         0.000415      0.000228      0.008869
      2.09991      0.64411      7.83426        -0.000415     -0.000228     -0.008869
      0.29892      3.77099      7.62002        -0.001969     -0.007833     -0.001177
      6.38734      2.30101      2.72552         0.001969      0.007833      0.001177
      2.02680      1.85952      4.22968        -0.011017     -0.004854     -0.013882
      0.45119      5.96921      0.70648        -0.007480      0.014456      0.010401
      6.23507      0.10278      9.63906         0.007480     -0.014456     -0.010401
      4.65946      4.21247      6.11586         0.011017      0.004854      0.013882
      4.43155     -0.84145      2.56482        -0.002972      0.000628     -0.000176
      2.25471      6.91345      7.78072         0.002972     -0.000628      0.000176
 -----------------------------------------------------------------------------------
    total drift:                                0.000000     -0.000000      0.000000
